# A search for the easiest hydrolysis for S1289: KRbTlV3Cl9

Its self-consistent runs, the preliminary ones and those for corrections included. Energies and band edges depend on the cutoff and k-points, and different programs and functionals share no zero
| Program | Functional | Cutoff (eV) | Cell | Å³/atom | k-points | Energy (eV) | Pressure (GPa) | Largest force (eV/Å) |
| --- | --- | --- | --- | --- | --- | --- | --- | --- |
| VASP | r2scan+rvv10 (spin) | 500 | K4V4Cl12 | 24.058 | 6 | −204.39058 |  | 0.0590 |
| VASP | r2scan+rvv10 (spin) | 600 | K4V4Cl12 | 23.016 | 5 | −204.56524 | 0.016 | 0.0013 |
| VASP | r2scan+rvv10 | 500 | K4V4Cl12 | 23.016 | 6 | −195.14836 |  | 1.2674 |
| VASP | r2scan+rvv10 (spin) | 500 | K4V4Cl12 | 23.016 | 6 | −204.47406 |  | 0.0079 |
| VASP | r2scan+rvv10 (spin) | 500 | K4V4Cl12 | 23.016 | 6 | −204.52095 |  | 0.1780 |
| VASP | r2scan+rvv10 (spin) | 500 | K4V4Cl12 | 23.016 | 6 | −204.47384 |  | 0.0045 |
| VASP | r2scan+rvv10 (spin) | 500 | K8V8Cl24 | 23.016 | 6 | −409.00773 |  | 0.1019 |
| VASP | r2scan+rvv10 (spin) | 500 | K4V4Cl12 | 23.016 | 8 | −204.47427 |  | 0.0088 |
| VASP | r2scan+rvv10 (spin) | 600 | K4V4Cl12 | 23.016 | 16 | −204.61325 | −0.016 | 0.1764 |
| VASP | r2scan+rvv10 (spin) | 500 | Rb2V2Cl6 | 27.621 | 6 | −117.65995 |  | 0.0023 |
| VASP | r2scan+rvv10 (spin) | 600 | Rb2V2Cl6 | 25.512 | 6 | −117.80917 | −0.013 | 0.0022 |
| VASP | r2scan+rvv10 | 500 | Rb2V2Cl6 | 25.512 | 6 | −113.56335 |  | 0.3745 |
| VASP | r2scan+rvv10 (spin) | 500 | Rb2V2Cl6 | 25.512 | 6 | −117.76266 |  | 0.0108 |
| VASP | r2scan+rvv10 (spin) | 500 | Rb2V2Cl6 | 25.512 | 6 | −118.05392 |  | 0.0095 |
| VASP | r2scan+rvv10 (spin) | 500 | Rb4V4Cl12 | 25.512 | 12 | −235.84569 |  | 0.5709 |
| VASP | r2scan+rvv10 (spin) | 500 | Rb2V2Cl6 | 25.512 | 12 | −117.76364 |  | 0.0109 |
| VASP | r2scan+rvv10 (spin) | 600 | Rb2V2Cl6 | 24.836 | 6 | −118.15012 | 0.018 | 0.0004 |
| VASP | r2scan+rvv10 (spin) | 500 | V2Tl2Cl6 | 25.691 | 6 | −186.52547 |  | 0.0070 |
| VASP | r2scan+rvv10 (spin) | 600 | V2Tl2Cl6 | 24.633 | 6 | −186.61075 | 0.014 | 0.0004 |
| VASP | r2scan+rvv10 | 500 | V2Tl2Cl6 | 24.633 | 6 | −182.46706 |  | 0.4292 |
| VASP | r2scan+rvv10 (spin) | 500 | V2Tl2Cl6 | 24.633 | 6 | −186.56206 |  | 0.0100 |
| VASP | r2scan+rvv10 (spin) | 500 | V2Tl2Cl6 | 24.633 | 6 | −186.85141 |  | 0.0097 |
| VASP | r2scan+rvv10 (spin) | 500 | V4Tl4Cl12 | 24.633 | 12 | −373.43407 |  | 0.5833 |
| VASP | r2scan+rvv10 (spin) | 500 | V2Tl2Cl6 | 24.633 | 12 | −186.55974 |  | 0.0125 |
| VASP | r2scan+rvv10 (spin) | 600 | V2Tl2Cl6 | 24.057 | 6 | −186.94861 | −0.001 | 0.0023 |
| VASP | r2scan+rvv10 (spin) | 600 | V2Tl2Cl6 | 24.057 | 15 | −186.94676 | 0.090 | 0.0002 |
| VASP | r2scan+rvv10 | 600 | O1H2 | 650.000 | 1 | −15.06426 | −0.002 | 0.0012 |
| VASP | r2scan+rvv10 | 600 | O1H2 | 650.000 | 1 | −15.06427 | −0.002 | 0.0012 |
| VASP | r2scan+rvv10 | 600 | Cl1H1 | 975.000 | 1 | −10.09777 | −0.000 | 0.0006 |
| VASP | r2scan+rvv10 | 600 | Cl1H1 | 975.000 | 1 | −10.09773 | −0.000 | 0.0006 |
| VASP | r2scan+rvv10 (spin) | 500 | V4O6 | 10.055 | 17 | −124.83839 |  | 0.1043 |
| VASP | r2scan+rvv10 (spin) | 600 | V4O6 | 9.929 | 23 | −124.89388 | 0.063 | 0.0098 |
| VASP | r2scan+rvv10 | 500 | V4O6 | 9.929 | 40 | −122.35797 |  | 0.6743 |
| VASP | r2scan+rvv10 (spin) | 500 | V4O6 | 9.929 | 40 | −124.84077 |  | 0.0163 |
| VASP | r2scan+rvv10 (spin) | 500 | V4O6 | 9.929 | 40 | −124.66344 |  | 0.7077 |
| VASP | r2scan+rvv10 (spin) | 500 | V4O6 | 9.929 | 40 | −124.71594 |  | 0.3275 |
| VASP | r2scan+rvv10 (spin) | 500 | V4O6 | 9.929 | 40 | −124.72481 |  | 0.3458 |
| VASP | r2scan+rvv10 (spin) | 500 | V8O12 | 9.929 | 26 | −249.75419 |  | 0.2964 |
| VASP | r2scan+rvv10 (spin) | 500 | V4O6 | 9.929 | 44 | −124.84137 |  | 0.0168 |
| VASP | r2scan+rvv10 (spin) | 500 | V8O12 | 9.929 | 26 | −249.69994 |  | 0.3798 |
| VASP | r2scan+rvv10 (spin) | 500 | V8O12 | 9.929 | 26 | −249.47617 |  | 0.4846 |
| VASP | r2scan+rvv10 (spin) | 600 | V4O6 | 9.899 | 23 | −124.92659 | 0.021 | 0.0390 |
| VASP | r2scan+rvv10 (spin) | 600 | V8O12 | 9.855 | 14 | −249.93762 | 0.034 | 0.0064 |
| VASP | r2scan+rvv10 (spin) | 600 | V4O6 | 9.899 | 57 | −124.92641 | 0.034 | 0.0370 |
| VASP | r2scan+rvv10 (spin) | 600 | V8O12 | 9.855 | 73 | −249.92413 | −0.047 | 0.0238 |
| VASP | r2scan+rvv10 (spin) | 500 | K5V3Cl12 | 26.712 | 6 | −197.61013 |  | 0.0609 |
| VASP | r2scan+rvv10 (spin) | 600 | K5V3Cl12 | 25.269 | 8 | −197.82407 | −0.006 | 0.0030 |
| VASP | r2scan+rvv10 | 500 | K5V3Cl12 | 25.269 | 12 | −191.20398 |  | 0.2025 |
| VASP | r2scan+rvv10 (spin) | 500 | K5V3Cl12 | 25.269 | 12 | −197.75108 |  | 0.0075 |
| VASP | r2scan+rvv10 (spin) | 500 | K5V3Cl12 | 25.269 | 16 | −197.74960 |  | 0.0078 |
| VASP | r2scan+rvv10 (spin) | 500 | K10V6Cl24 | 25.269 | 9 | −395.25072 |  | 0.1059 |
| VASP | r2scan+rvv10 (spin) | 500 | K5V3Cl12 | 25.269 | 15 | −197.75248 |  | 0.0072 |
| VASP | r2scan+rvv10 (spin) | 600 | K5V3Cl12 | 25.269 | 24 | −197.82698 | 0.049 | 0.0047 |
| VASP | r2scan+rvv10 (spin) | 500 | K8V2Cl12 | 27.751 | 6 | −213.08651 |  | 0.0601 |
| VASP | r2scan+rvv10 (spin) | 600 | K8V2Cl12 | 26.789 | 4 | −213.21062 | 0.002 | 0.0020 |
| VASP | r2scan+rvv10 | 500 | K8V2Cl12 | 26.789 | 6 | −207.57199 |  | 0.2328 |
| VASP | r2scan+rvv10 (spin) | 500 | K8V2Cl12 | 26.789 | 6 | −213.14607 |  | 0.0055 |
| VASP | r2scan+rvv10 (spin) | 500 | K8V2Cl12 | 26.789 | 6 | −213.14687 |  | 0.0040 |
| VASP | r2scan+rvv10 (spin) | 600 | K8V2Cl12 | 26.789 | 8 | −213.21062 | 0.049 | 0.0021 |
| VASP | r2scan+rvv10 (spin) | 500 | Tl6V4Cl18 | 27.319 | 3 | −524.27168 |  | 0.3373 |
| VASP | r2scan+rvv10 (spin) | 600 | Tl6V4Cl18 | 25.213 | 3 | −524.72491 | −0.001 | 0.0035 |
| VASP | r2scan+rvv10 (spin) | 600 | Tl6V4Cl18 | 25.213 | 14 | −524.72373 | 0.033 | 0.0054 |
| VASP | r2scan+rvv10 | 500 | Tl6V4Cl18 | 25.213 | 8 | −519.25432 |  | 1.3828 |
| VASP | r2scan+rvv10 (spin) | 500 | Tl6V4Cl18 | 25.213 | 8 | −524.61469 |  | 0.0131 |
| VASP | r2scan+rvv10 (spin) | 500 | Tl6V4Cl18 | 25.213 | 8 | −523.80954 |  | 0.4885 |
| VASP | r2scan+rvv10 (spin) | 500 | Tl6V4Cl18 | 25.213 | 8 | −524.61840 |  | 0.0121 |
| VASP | r2scan+rvv10 (spin) | 600 | Tl6V4Cl18 | 25.213 | 10 | −524.72737 | 0.022 | 0.0059 |
| VASP | r2scan+rvv10 (spin) | 500 | V6O10 | 10.182 | 12 | −196.06986 |  | 0.2201 |
| VASP | r2scan+rvv10 (spin) | 600 | V6O10 | 10.033 | 21 | −196.24395 | 0.040 | 0.0093 |
| VASP | r2scan+rvv10 | 500 | V6O10 | 10.033 | 31 | −192.45358 |  | 0.8292 |
| VASP | r2scan+rvv10 (spin) | 500 | V6O10 | 10.033 | 31 | −196.14936 |  | 0.0191 |
| VASP | r2scan+rvv10 (spin) | 500 | V6O10 | 10.033 | 31 | −195.53276 |  | 0.4539 |
| VASP | r2scan+rvv10 (spin) | 500 | V6O10 | 10.033 | 31 | −195.33161 |  | 0.2616 |
| VASP | r2scan+rvv10 (spin) | 500 | V6O10 | 10.033 | 31 | −195.69933 |  | 0.7823 |
| VASP | r2scan+rvv10 (spin) | 500 | V12O20 | 10.033 | 31 | −391.61139 |  | 0.6944 |
| VASP | r2scan+rvv10 (spin) | 500 | V6O10 | 10.033 | 39 | −196.15120 |  | 0.0218 |
| VASP | r2scan+rvv10 (spin) | 500 | V12O20 | 10.033 | 18 | −391.33542 |  | 0.1553 |
| VASP | r2scan+rvv10 (spin) | 600 | V12O20 | 10.060 | 10 | −392.02482 | −0.018 | 0.0286 |
| VASP | r2scan+rvv10 (spin) | 600 | V12O20 | 10.060 | 82 | −392.02476 | 0.019 | 0.0287 |
| VASP | r2scan+rvv10 (spin) | 600 | V6O10 | 10.033 | 93 | −196.24256 | 0.089 | 0.0224 |
| VASP | r2scan+rvv10 (spin) | 500 | K6V4Cl18 | 27.425 | 3 | −270.28695 |  | 0.4457 |
| VASP | r2scan+rvv10 (spin) | 600 | K6V4Cl18 | 25.015 | 3 | −270.75924 | 0.008 | 0.0056 |
| VASP | r2scan+rvv10 (spin) | 600 | K6V4Cl18 | 25.015 | 14 | −270.76252 | 0.058 | 0.0031 |
| VASP | r2scan+rvv10 | 500 | K6V4Cl18 | 25.015 | 8 | −265.16789 |  | 1.2724 |
| VASP | r2scan+rvv10 (spin) | 500 | K6V4Cl18 | 25.015 | 8 | −270.65467 |  | 0.0151 |
| VASP | r2scan+rvv10 (spin) | 500 | K6V4Cl18 | 25.015 | 8 | −269.80761 |  | 0.4594 |
| VASP | r2scan+rvv10 (spin) | 500 | K6V4Cl18 | 25.015 | 8 | −270.64942 |  | 0.0139 |
| VASP | r2scan+rvv10 (spin) | 600 | K6V4Cl18 | 25.015 | 10 | −270.76256 | 0.061 | 0.0039 |
